# A pull to the peak of the stress for S492: V2CrGeF20

Its self-consistent runs, the preliminary ones and those for corrections included. Energies and band edges depend on the cutoff and k-points, and different programs and functionals share no zero. A gap that is reported also takes in k-points off these meshes
| Program | Functional | Cutoff (eV) | Cell | Å³/atom | k-points | Energy (eV) | Band edges on its mesh (eV) | Pressure (GPa) | Largest force (eV/Å) |
| --- | --- | --- | --- | --- | --- | --- | --- | --- | --- |
| Our DFT code | r2scan+rvv10 | 500 | Cr1Ge1V2F20 | 12.052 | 18 | −29709.12341 | 0.5473 1.7766 | 0.001 | 0.0014 |
| Our DFT code | r2scan+rvv10 | 500 | Cr1Ge1V2F20 | 12.052 | 71 | −29709.12341 | 0.5463 1.7766 | 0.001 | 0.0014 |
| Our DFT code | r2scan+rvv10 | 500 | Cr1Ge1V2F20 | 12.105 | 31 | −29709.12078 | 0.5070 1.7325 | −0.078 | 0.0011 |
| Our DFT code | r2scan+rvv10 | 500 | Cr1Ge1V2F20 | 12.226 | 31 | −29709.11842 | 0.3960 1.6242 | −0.238 | 0.0004 |
| Our DFT code | r2scan+rvv10 | 500 | Cr1Ge1V2F20 | 12.226 | 31 | −29709.11788 | 0.3988 1.6205 | −0.262 | 0.0007 |
| Our DFT code | r2scan+rvv10 | 500 | Cr1Ge1V2F20 | 12.104 | 31 | −29709.11953 | 0.4952 1.7386 | −0.062 | 0.0008 |
| Our DFT code | r2scan+rvv10 | 500 | Cr1Ge1V2F20 | 12.104 | 31 | −29709.11823 | 0.5083 1.7318 | −0.043 | 0.0022 |
| Our DFT code | r2scan+rvv10 | 500 | Cr1Ge1V2F20 | 12.104 | 31 | −29709.11793 | 0.4895 1.7382 | −0.068 | 0.0017 |
| Our DFT code | r2scan+rvv10 | 500 | Cr1Ge1V2F20 | 12.115 | 31 | −29709.12099 | 0.4934 1.7242 | −0.090 | 0.0018 |
| Our DFT code | r2scan+rvv10 | 500 | Cr1Ge1V2F20 | 12.298 | 31 | −29709.09113 | 0.3546 1.5794 | −0.268 | 0.0008 |
| Our DFT code | r2scan+rvv10 | 500 | Cr1Ge1V2F20 | 12.299 | 31 | −29709.09123 | 0.3532 1.5790 | −0.268 | 0.0010 |
| Our DFT code | r2scan+rvv10 | 500 | Cr1Ge1V2F20 | 12.528 | 31 | −29709.01680 | 0.1857 1.4103 | −0.465 | 0.0018 |
| Our DFT code | r2scan+rvv10 | 500 | Cr1Ge1V2F20 | 12.515 | 31 | −29709.01791 | 0.2086 1.4157 | −0.454 | 0.0016 |
| Our DFT code | r2scan+rvv10 | 500 | Cr1Ge1V2F20 | 12.502 | 31 | −29709.01798 | 0.2216 1.4265 | −0.435 | 0.0010 |
| Our DFT code | r2scan+rvv10 | 500 | Cr1Ge1V2F20 | 12.686 | 31 | −29708.90400 | 0.0849 1.2936 | −0.717 | 0.0023 |
| Our DFT code | r2scan+rvv10 | 500 | Cr1Ge1V2F20 | 12.662 | 31 | −29708.90569 | 0.1144 1.3093 | −0.704 | 0.0006 |
| Our DFT code | r2scan+rvv10 | 500 | Cr1Ge1V2F20 | 12.637 | 31 | −29708.90587 | 0.1339 1.3299 | −0.681 | 0.0017 |
| Our DFT code | r2scan+rvv10 | 500 | Cr1Ge1V2F20 | 12.748 | 31 | −29708.73978 | −0.0214 1.2733 | −0.992 | 0.0018 |
| Our DFT code | r2scan+rvv10 | 500 | Cr1Ge1V2F20 | 12.789 | 31 | −29708.74158 | −0.0499 1.2371 | −1.040 | 0.0014 |
| Our DFT code | r2scan+rvv10 | 500 | Cr1Ge1V2F20 | 12.762 | 31 | −29708.74193 | −0.0350 1.2591 | −1.028 | 0.0017 |
| Our DFT code | r2scan+rvv10 | 500 | Cr1Ge1V2F20 | 12.773 | 31 | −29708.74191 | −0.0432 1.2512 | −1.032 | 0.0002 |
| Our DFT code | r2scan+rvv10 | 500 | Cr1Ge1V2F20 | 12.769 | 31 | −29708.74197 | −0.0422 1.2555 | −1.032 | 0.0010 |
| Our DFT code | r2scan+rvv10 | 500 | Cr1Ge1V2F20 | 12.757 | 31 | −29708.74194 | −0.0396 1.2661 | −1.026 | 0.0016 |
| Our DFT code | r2scan+rvv10 | 500 | Cr1Ge1V2F20 | 12.848 | 31 | −29708.47330 | −0.1037 1.2056 | −1.292 | 0.0106 |
| Our DFT code | r2scan+rvv10 | 500 | Cr1Ge1V2F20 | 13.068 | 31 | −29708.49799 | −0.2282 1.0304 | −1.383 | 0.0030 |
| Our DFT code | r2scan+rvv10 | 500 | Cr1Ge1V2F20 | 13.109 | 31 | −29708.49862 | −0.2665 1.0012 | −1.404 | 0.0071 |
| Our DFT code | r2scan+rvv10 | 500 | Cr1Ge1V2F20 | 13.127 | 31 | −29708.49861 | −0.2854 0.9874 | −1.420 | 0.0089 |
| Our DFT code | r2scan+rvv10 | 500 | Cr1Ge1V2F20 | 13.491 | 31 | −29708.19062 | −0.4609 0.7182 | −1.669 | 0.0043 |
| Our DFT code | r2scan+rvv10 | 500 | Cr1Ge1V2F20 | 13.587 | 31 | −29708.20053 | −0.5167 0.6462 | −1.612 | 0.0086 |
| Our DFT code | r2scan+rvv10 | 500 | Cr1Ge1V2F20 | 13.788 | 31 | −29708.22225 | −0.5945 0.4976 | −1.474 | 0.0034 |
| Our DFT code | r2scan+rvv10 | 500 | Cr1Ge1V2F20 | 13.783 | 31 | −29708.22629 | −0.5599 0.5011 | −1.386 | 0.0049 |
| Our DFT code | r2scan+rvv10 | 500 | Cr1Ge1V2F20 | 13.717 | 31 | −29708.22490 | −0.5249 0.5509 | −1.360 | 0.0030 |
| Our DFT code | r2scan+rvv10 | 500 | Cr1Ge1V2F20 | 13.721 | 31 | −29708.22577 | −0.5273 0.5476 | −1.360 | 0.0064 |
| Our DFT code | r2scan+rvv10 | 500 | Cr1Ge1V2F20 | 12.943 | 31 | −29708.62953 | −0.1667 1.1232 | −1.244 | 0.0104 |
| Our DFT code | r2scan+rvv10 | 500 | Cr1Ge1V2F20 | 13.433 | 31 | −29708.35692 | −0.4262 0.7548 | −1.416 | 0.0047 |
| Our DFT code | r2scan+rvv10 | 500 | Cr1Ge1V2F20 | 13.439 | 31 | −29708.35837 | −0.4248 0.7470 | −1.453 | 0.0093 |
| Our DFT code | r2scan+rvv10 | 500 | Cr1Ge1V2F20 | 13.409 | 31 | −29708.35880 | −0.4036 0.7690 | −1.454 | 0.0089 |
| Our DFT code | r2scan+rvv10 | 500 | Cr1Ge1V2F20 | 13.410 | 31 | −29708.35855 | −0.4068 0.7685 | −1.452 | 0.0074 |
| Our DFT code | r2scan+rvv10 | 500 | Cr1Ge1V2F20 | 13.568 | 31 | −29708.29070 | −0.4699 0.6546 | −1.391 | 0.0061 |
